# A search under pressure: KTl2Zn12Ag6Au3F36

DFT here is VASP in r²SCAN+rVV10.

ZnF2 at 12 GPa, as DFT relaxed it:
Pa-3; a 4.880, b 4.880, c 4.880, α 90.0, β 90.0, γ 90.0
Zn 4a 0.500 0.000 0.500
F 8c 0.346 0.346 0.346
Zn has 6 F at 1.99 Å.

VASP's OSZICAR for ZnF2 at 12 GPa, and the stress from its OUTCAR, to which the script adds a correction for the finite basis (the Pulay stress):
       N       E                     dE             d eps       ncg     rms          rms(c)
DAV:   1    -0.872713546723E+02   -0.87271E+02   -0.28494E+00  2680   0.267E+01    0.169E+00
DAV:   2    -0.872029628366E+02    0.68392E-01   -0.35996E-01  2176   0.288E+01    0.502E-01
DAV:   3    -0.872063733156E+02   -0.34105E-02   -0.51119E-02  2944   0.334E+00    0.288E-01
DAV:   4    -0.872053911243E+02    0.98219E-03   -0.20090E-03  3040   0.801E-01    0.151E-01
DAV:   5    -0.872046234788E+02    0.76765E-03   -0.66187E-04  2560   0.451E-01    0.218E-02
DAV:   6    -0.872045756647E+02    0.47814E-04   -0.85873E-05  2192   0.127E-01    0.757E-03
DAV:   7    -0.872046001074E+02   -0.24443E-04   -0.14881E-05  1584   0.472E-02    0.405E-03
DAV:   8    -0.872045971663E+02    0.29411E-05   -0.11569E-06  1104   0.191E-02
   1 F= -.87204597E+02 E0= -.87204597E+02  d E =-.594907E-22
  in kB     115.68155   115.68155   115.68155    -0.00000    -0.00000     0.00000
  external pressure =      115.68 kB  Pullay stress =        0.00 kB

AgAu3 at 12 GPa, as DFT relaxed it:
Pm-3m; a 4.006, b 4.006, c 4.006, α 90.0, β 90.0, γ 90.0
Ag 1a 0.000 0.000 0.000
Au 3c 0.000 0.500 0.500
Ag has 12 neighbours at 2.83 Å; Au has 12 neighbours at 2.83 Å.

VASP's OSZICAR for AgAu3 at 12 GPa, and the stress from its OUTCAR, to which the script adds a correction for the finite basis (the Pulay stress):
       N       E                     dE             d eps       ncg     rms          rms(c)
DAV:   1    -0.167226292451E+03   -0.16723E+03   -0.17277E+00  7408   0.162E+01    0.543E+00
DAV:   2    -0.167123867088E+03    0.10243E+00   -0.48432E-01  8384   0.134E+01    0.504E+00
DAV:   3    -0.167122110304E+03    0.17568E-02   -0.44676E-02  6560   0.274E+00    0.318E+00
DAV:   4    -0.167122004700E+03    0.10560E-03   -0.74596E-03  7872   0.958E-01    0.134E-01
DAV:   5    -0.167121875829E+03    0.12887E-03   -0.85669E-04  6704   0.612E-01    0.579E-02
DAV:   6    -0.167121898105E+03   -0.22276E-04   -0.12424E-04  8768   0.163E-01    0.185E-02
DAV:   7    -0.167121907747E+03   -0.96419E-05   -0.10303E-05  6640   0.429E-02    0.597E-03
DAV:   8    -0.167121908548E+03   -0.80115E-06   -0.34800E-07  3696   0.115E-02
   1 F= -.16712191E+03 E0= -.16711877E+03  d E =-.628429E-02
  in kB     118.88597   118.88597   118.88597     0.00000    -0.00000     0.00000
  external pressure =      118.89 kB  Pullay stress =        0.00 kB

ZnAgF3 at 12 GPa, as DFT relaxed it:
C2/m; a 7.512, b 7.497, c 5.410, α 90.0, β 133.1, γ 90.0
Zn 4f 0.750 0.750 0.500
Ag 4i 0.750 0.500 0.000
F 4h 0.000 0.677 0.500
F 4i 0.667 0.500 0.478
F 4g 0.000 0.263 0.000
Zn has 6 F at 1.95–1.98 Å; Ag has 8 F at 2.33–2.73 Å.

VASP's OSZICAR for ZnAgF3 at 12 GPa, and the stress from its OUTCAR, to which the script adds a correction for the finite basis (the Pulay stress):
       N       E                     dE             d eps       ncg     rms          rms(c)
DAV:   1    -0.915030865909E+02   -0.91503E+02   -0.21325E+00  9964   0.137E+01    0.148E+00
DAV:   2    -0.914720885426E+02    0.30998E-01   -0.17829E-01 10544   0.107E+01    0.701E-01
DAV:   3    -0.914693397294E+02    0.27488E-02   -0.18484E-02 11828   0.185E+00    0.304E-01
DAV:   4    -0.914685490618E+02    0.79067E-03   -0.24198E-03 11912   0.667E-01    0.589E-02
DAV:   5    -0.914683866243E+02    0.16244E-03   -0.25569E-04 11964   0.180E-01    0.211E-02
DAV:   6    -0.914683942678E+02   -0.76434E-05   -0.22503E-05  8512   0.966E-02    0.845E-03
DAV:   7    -0.914683850586E+02    0.92092E-05   -0.31080E-06  4844   0.333E-02    0.127E-03
DAV:   8    -0.914683830095E+02    0.20491E-05   -0.17168E-06  4824   0.273E-02
   1 F= -.91468383E+02 E0= -.91468383E+02  d E =-.527348E-23
  in kB     113.54100   113.63268   113.19042     0.00000     0.00000    -0.39522
  external pressure =      113.45 kB  Pullay stress =        0.00 kB

TlAg2F5 at 12 GPa, as DFT relaxed it:
Pnma; a 9.190, b 7.088, c 5.789, α 90.0, β 90.0, γ 90.0
Tl 4c 0.990 0.250 0.918
Ag 8d 0.668 0.511 0.931
F 4c 0.000 0.250 0.546
F 8d 0.923 0.955 0.824
F 4c 0.724 0.250 0.671
F 4c 0.803 0.250 0.133
Tl has 7 F at 2.12–2.25 Å; Ag has 9 F at 2.38–2.70 Å.

VASP's OSZICAR for TlAg2F5 at 12 GPa, and the stress from its OUTCAR, to which the script adds a correction for the finite basis (the Pulay stress):
       N       E                     dE             d eps       ncg     rms          rms(c)
DAV:   1    -0.467647741516E+03   -0.46765E+03   -0.65940E+00 22064   0.152E+01    0.288E+00
DAV:   2    -0.467516981365E+03    0.13076E+00   -0.59246E-01 27248   0.602E+00    0.143E+00
DAV:   3    -0.467507341994E+03    0.96394E-02   -0.11189E-01 25976   0.216E+00    0.704E-01
DAV:   4    -0.467506474764E+03    0.86723E-03   -0.17121E-02 23472   0.118E+00    0.232E-01
DAV:   5    -0.467505608720E+03    0.86604E-03   -0.41962E-03 28784   0.496E-01    0.423E-02
DAV:   6    -0.467505685510E+03   -0.76790E-04   -0.42525E-04 26304   0.119E-01    0.289E-02
DAV:   7    -0.467505691009E+03   -0.54990E-05   -0.18456E-05 11544   0.541E-02
   1 F= -.46750569E+03 E0= -.46750369E+03  d E =-.400476E-02
  in kB     111.49029   112.60599   110.45494     0.00000     0.00000     0.00000
  external pressure =      111.52 kB  Pullay stress =        0.00 kB

KZnF3 at 12 GPa, as DFT relaxed it:
Pm-3m; a 3.891, b 3.891, c 3.891, α 90.0, β 90.0, γ 90.0
K 1b 0.500 0.500 0.500
Zn 1a 0.000 0.000 0.000
F 3d 0.500 0.000 0.000
K has 12 F at 2.75 Å; Zn has 6 F at 1.95 Å.

VASP's OSZICAR for KZnF3 at 12 GPa, and the stress from its OUTCAR, to which the script adds a correction for the finite basis (the Pulay stress):
       N       E                     dE             d eps       ncg     rms          rms(c)
DAV:   1    -0.392291594074E+02   -0.39229E+02   -0.63966E-01  2640   0.131E+01    0.114E+00
DAV:   2    -0.392051745354E+02    0.23985E-01   -0.95142E-02  2880   0.999E+00    0.392E-01
DAV:   3    -0.392050274540E+02    0.14708E-03   -0.47414E-03  2944   0.630E-01    0.194E-01
DAV:   4    -0.392048149963E+02    0.21246E-03   -0.16238E-04  3152   0.288E-01    0.969E-02
DAV:   5    -0.392046880801E+02    0.12692E-03   -0.33130E-05  2976   0.491E-02    0.366E-02
DAV:   6    -0.392046556405E+02    0.32440E-04   -0.33812E-06  2592   0.395E-02    0.720E-03
DAV:   7    -0.392046552864E+02    0.35409E-06   -0.40728E-07  1920   0.287E-02
   1 F= -.39204655E+02 E0= -.39204655E+02  d E =-.127195E-44
  in kB     117.09084   117.09084   117.09084     0.00000     0.00000     0.00000
  external pressure =      117.09 kB  Pullay stress =        0.00 kB
